# A search under pressure: Sr2CdSi6Pb3O18

DFT here is VASP in r²SCAN+rVV10.

S55 at 3 GPa, as DFT relaxed it:
P1; a 6.720, b 6.779, c 9.467, α 86.8, β 70.9, γ 75.8
Sr 0.151 0.334 0.912
Sr 0.652 0.864 0.899
Cd 0.329 0.195 0.232
Si 0.888 0.069 0.194
Si 0.238 0.731 0.192
Si 0.142 0.829 0.910
Si 0.671 0.372 0.884
Si 0.939 0.150 0.594
Si 0.542 0.466 0.619
Pb 0.095 0.608 0.565
Pb 0.676 0.538 0.252
Pb 0.502 0.000 0.544
O 0.989 0.868 0.278
O 0.784 0.332 0.523
O 0.639 0.176 0.281
O 0.064 0.698 0.813
O 0.299 0.531 0.283
O 0.181 0.123 0.484
O 0.029 0.236 0.173
O 0.451 0.651 0.525
O 0.917 0.982 0.025
O 0.905 0.248 0.761
O 0.227 0.667 0.029
O 0.509 0.232 0.961
O 0.372 0.326 0.656
O 0.846 0.950 0.628
O 0.417 0.861 0.167
O 0.737 0.495 0.994
O 0.311 0.960 0.827
O 0.575 0.541 0.771
Sr has 8 O at 2.39–2.80 Å; Cd has 6 O at 2.22–2.48 Å; Si has 4 O at 1.59–1.68 Å; Pb has 5 or 6 O at 2.34–2.71 Å.

VASP's OSZICAR for S55 at 3 GPa, and the stress from its OUTCAR, to which the script adds a correction for the finite basis (the Pulay stress):
       N       E                     dE             d eps       ncg     rms          rms(c)
DAV:   1    -0.462581961165E+03   -0.46258E+03   -0.89728E+00 11768   0.238E+01    0.168E+01
DAV:   2    -0.462383218407E+03    0.19874E+00   -0.10827E+00 12912   0.900E+00    0.111E+01
DAV:   3    -0.462363588906E+03    0.19630E-01   -0.42744E-01 13432   0.624E+00    0.168E+00
DAV:   4    -0.462345357147E+03    0.18232E-01   -0.13976E-01 12736   0.336E+00    0.103E+00
DAV:   5    -0.462346948244E+03   -0.15911E-02   -0.54732E-02 13304   0.111E+00    0.353E-01
DAV:   6    -0.462345189932E+03    0.17583E-02   -0.91257E-03 13064   0.794E-01    0.379E-01
DAV:   7    -0.462345298738E+03   -0.10881E-03   -0.29906E-03 12928   0.278E-01    0.108E-01
DAV:   8    -0.462345136613E+03    0.16213E-03   -0.35922E-04 12360   0.200E-01    0.639E-02
DAV:   9    -0.462345144686E+03   -0.80735E-05   -0.50958E-04 12752   0.120E-01    0.594E-02
DAV:  10    -0.462345140602E+03    0.40845E-05   -0.27699E-05  7144   0.499E-02
   1 F= -.46234514E+03 E0= -.46234514E+03  d E =-.115535E-33
  in kB      28.82031    28.70286    28.41541    -0.07141     0.20532    -0.00772
  external pressure =       28.65 kB  Pullay stress =        0.00 kB

S1482 at 3 GPa, as DFT relaxed it:
P1; a 6.743, b 6.940, c 10.942, α 72.2, β 72.9, γ 61.2
Sr 0.719 0.742 0.781
Sr 0.059 0.072 0.786
Cd 0.233 0.238 0.280
Si 0.827 0.401 0.530
Si 0.644 0.068 0.032
Si 0.067 0.901 0.531
Si 0.912 0.322 0.035
Si 0.549 0.156 0.526
Si 0.392 0.569 0.032
Pb 0.911 0.880 0.281
Pb 0.380 0.412 0.776
Pb 0.556 0.589 0.281
O 0.652 0.536 0.035
O 0.807 0.938 0.526
O 0.891 0.538 0.389
O 0.329 0.730 0.897
O 0.583 0.929 0.173
O 0.784 0.469 0.664
O 0.870 0.104 0.036
O 0.037 0.146 0.540
O 0.225 0.848 0.394
O 0.703 0.992 0.898
O 0.995 0.279 0.166
O 0.118 0.747 0.670
O 0.428 0.320 0.026
O 0.599 0.371 0.523
O 0.469 0.202 0.392
O 0.048 0.371 0.890
O 0.239 0.617 0.171
O 0.406 0.109 0.667
Sr has 8 O at 2.40–2.73 Å; Cd has 5 O at 2.17–2.57 Å; Si has 4 O at 1.58–1.67 Å; Pb has 6 O at 2.33–2.76 Å.

VASP's OSZICAR for S1482 at 3 GPa, and the stress from its OUTCAR, to which the script adds a correction for the finite basis (the Pulay stress):
       N       E                     dE             d eps       ncg     rms          rms(c)
DAV:   1    -0.461269940112E+03   -0.46127E+03   -0.57883E+00 10624   0.169E+01    0.153E+01
DAV:   2    -0.461259162252E+03    0.10778E-01   -0.38899E-01 12560   0.394E+00    0.966E+00
DAV:   3    -0.461255163567E+03    0.39987E-02   -0.17408E-01 12312   0.257E+00    0.186E+00
DAV:   4    -0.461245490788E+03    0.96728E-02   -0.50443E-02 12824   0.154E+00    0.946E-01
DAV:   5    -0.461245604382E+03   -0.11359E-03   -0.46231E-03 11800   0.365E-01    0.116E-01
DAV:   6    -0.461245539266E+03    0.65116E-04   -0.34860E-04 13816   0.176E-01    0.997E-02
DAV:   7    -0.461245537708E+03    0.15577E-05   -0.20554E-04 12544   0.103E-01    0.577E-02
DAV:   8    -0.461245521848E+03    0.15860E-04   -0.88592E-05 11560   0.852E-02    0.288E-02
DAV:   9    -0.461245523763E+03   -0.19154E-05   -0.12316E-05  6000   0.288E-02
   1 F= -.46124552E+03 E0= -.46124552E+03  d E =-.396348E-39
  in kB      28.62189    28.54419    28.86900     0.03699    -0.02932    -0.01214
  external pressure =       28.68 kB  Pullay stress =        0.00 kB

CdSiO3 at 3 GPa, as DFT relaxed it:
P21/c; a 6.887, b 7.228, c 14.849, α 90.0, β 94.2, γ 90.0
Cd 4e 0.506 0.625 0.747
Cd 4e 0.752 0.370 0.601
Cd 4e 0.247 0.380 0.899
Si 4e 0.740 0.413 0.910
Si 4e 0.741 0.839 0.911
Si 4e 0.042 0.875 0.200
O 4e 0.189 0.375 0.096
O 4e 0.919 0.554 0.365
O 4e 0.724 0.617 0.515
O 4e 0.455 0.126 0.154
O 4e 0.457 0.877 0.653
O 4e 0.812 0.873 0.208
O 4e 0.918 0.198 0.367
O 4e 0.192 0.874 0.289
O 4e 0.281 0.870 0.485
Cd has 6 O at 2.15–2.46 Å; Si has 4 O at 1.59–1.66 Å.

VASP's OSZICAR for CdSiO3 at 3 GPa, and the stress from its OUTCAR, to which the script adds a correction for the finite basis (the Pulay stress):
       N       E                     dE             d eps       ncg     rms          rms(c)
DAV:   1    -0.692592533677E+03   -0.69259E+03   -0.11551E+01  9414   0.152E+01    0.803E+00
DAV:   2    -0.692535687150E+03    0.56847E-01   -0.50809E-01  9414   0.258E+00    0.573E+00
DAV:   3    -0.692520737176E+03    0.14950E-01   -0.11519E-01 10098   0.125E+00    0.170E+00
DAV:   4    -0.692518448362E+03    0.22888E-02   -0.97294E-03 10296   0.597E-01    0.357E-01
DAV:   5    -0.692518023893E+03    0.42447E-03   -0.58332E-03  9639   0.293E-01    0.164E-01
DAV:   6    -0.692517972807E+03    0.51087E-04   -0.52683E-04 10008   0.745E-02    0.534E-02
DAV:   7    -0.692517999238E+03   -0.26431E-04   -0.35368E-05  5922   0.357E-02    0.209E-02
DAV:   8    -0.692518000722E+03   -0.14842E-05   -0.15170E-05  4968   0.172E-02
   1 F= -.69251800E+03 E0= -.69251800E+03  d E =-.126981E-11
  in kB      28.36706    28.47233    27.82383     0.00000     0.00000     0.44664
  external pressure =       28.22 kB  Pullay stress =        0.00 kB

SrSiO3 at 3 GPa, as DFT relaxed it:
C2/c; a 12.107, b 7.012, c 10.805, α 90.0, β 111.4, γ 90.0
Sr 8f 0.414 0.744 0.501
Sr 4d 0.250 0.750 0.000
Si 8f 0.374 0.957 0.754
Si 4e 0.500 0.336 0.750
O 8f 0.372 0.907 0.896
O 8f 0.275 0.904 0.615
O 8f 0.391 0.192 0.751
O 8f 0.453 0.438 0.610
O 4e 0.500 0.865 0.750
Sr has 8 O at 2.41–2.69 Å; Si has 4 O at 1.59–1.67 Å.

VASP's OSZICAR for SrSiO3 at 3 GPa, and the stress from its OUTCAR, to which the script adds a correction for the finite basis (the Pulay stress):
       N       E                     dE             d eps       ncg     rms          rms(c)
DAV:   1    -0.372451891248E+03   -0.37245E+03   -0.66036E+00  5848   0.127E+01    0.270E+01
DAV:   2    -0.372394356306E+03    0.57535E-01   -0.28216E-01  6792   0.317E+00    0.154E+01
DAV:   3    -0.372394276603E+03    0.79703E-04   -0.18186E-01  6688   0.145E+00    0.154E+00
DAV:   4    -0.372388579003E+03    0.56976E-02   -0.37058E-02  6920   0.106E+00    0.126E+00
DAV:   5    -0.372388728656E+03   -0.14965E-03   -0.17425E-03  5992   0.198E-01    0.276E-01
DAV:   6    -0.372388719267E+03    0.93885E-05   -0.19117E-04  6576   0.817E-02    0.684E-02
DAV:   7    -0.372388721547E+03   -0.22801E-05   -0.25124E-05  4400   0.265E-02
   1 F= -.37238872E+03 E0= -.37238872E+03  d E =-.411798E-25
  in kB      28.23703    28.24020    28.67226    -0.00000     0.00000    -0.02797
  external pressure =       28.38 kB  Pullay stress =        0.00 kB

SiO2 at 3 GPa, as DFT relaxed it:
C2/c; a 7.012, b 12.274, c 7.000, α 90.0, β 118.8, γ 90.0
Si 8f 0.786 0.907 0.545
Si 8f 0.683 0.860 0.070
O 8f 0.193 0.962 0.471
O 8f 0.756 0.851 0.326
O 4c 0.250 0.750 0.500
O 4e 0.500 0.641 0.250
O 8f 0.925 0.620 0.427
Si has 4 O at 1.59–1.62 Å.

VASP's OSZICAR for SiO2 at 3 GPa, and the stress from its OUTCAR, to which the script adds a correction for the finite basis (the Pulay stress):
       N       E                     dE             d eps       ncg     rms          rms(c)
DAV:   1    -0.234758697013E+03   -0.23476E+03   -0.46615E+00  5948   0.157E+01    0.586E+00
DAV:   2    -0.234727065313E+03    0.31632E-01   -0.13089E-01  6928   0.226E+00    0.417E+00
DAV:   3    -0.234722713596E+03    0.43517E-02   -0.11741E-01  6768   0.136E+00    0.921E-01
DAV:   4    -0.234716841996E+03    0.58716E-02   -0.22103E-02  6848   0.963E-01    0.126E-01
DAV:   5    -0.234716887510E+03   -0.45514E-04   -0.90634E-04  6344   0.181E-01    0.439E-02
DAV:   6    -0.234716899400E+03   -0.11890E-04   -0.35131E-05  5312   0.408E-02    0.334E-02
DAV:   7    -0.234716911594E+03   -0.12194E-04   -0.10669E-05  4032   0.252E-02    0.687E-03
DAV:   8    -0.234716913670E+03   -0.20760E-05   -0.50095E-06  3632   0.170E-02
   1 F= -.23471691E+03 E0= -.23471691E+03  d E =-.505109E-16
  in kB      29.05190    29.02023    29.03679    -0.00000    -0.00000    -0.01302
  external pressure =       29.04 kB  Pullay stress =        0.00 kB
